# Excerpts of the magnetic runs: Lu2Cr3I12F3 (part 1 of 4)

The nominal charges in Lu2Cr3I12F3 are Lu +3, Cr +3, I -1 and F -1.

Starting structure, polymorph S13, as r²SCAN+rVV10 relaxed it
atoms  volume (Å³ an atom)
40     34.493

Our DFT code, linear response in r²SCAN+U, polymorph S13, in a first state, with U in = Cr 4.0 eV, cell repeated 1×1×1
Crystal: 40 atoms, lattice volume = 1379.736 Å³
Cr (atom 6 and its equivalents): n₀ = 4.6639, χ₀ = -0.3405 eV⁻¹, χ = -0.1480 eV⁻¹, U = 3.819 eV
Cr (atom 7 and its equivalents): n₀ = 4.6602, χ₀ = -0.3414 eV⁻¹, χ = -0.1479 eV⁻¹, U = 3.832 eV
Cr (atom 8 and its equivalents): n₀ = 4.6726, χ₀ = -0.3388 eV⁻¹, χ = -0.1477 eV⁻¹, U = 3.820 eV
Cr (atom 9 and its equivalents): n₀ = 4.6740, χ₀ = -0.3387 eV⁻¹, χ = -0.1478 eV⁻¹, U = 3.816 eV
Cr (atom 10 and its equivalents): n₀ = 4.6645, χ₀ = -0.3417 eV⁻¹, χ = -0.1485 eV⁻¹, U = 3.809 eV
Cr (atom 11 and its equivalents): n₀ = 4.6655, χ₀ = -0.3406 eV⁻¹, χ = -0.1483 eV⁻¹, U = 3.809 eV

Our DFT code, linear response in r²SCAN+U, polymorph S13, in the lowest state of the search below, with U in = Cr 3.82 eV, cell repeated 1×1×1
Crystal: 40 atoms, lattice volume = 1379.736 Å³
Cr (atom 6 and its equivalents): n₀ = 4.6638, χ₀ = -0.3466 eV⁻¹, χ = -0.1495 eV⁻¹, U = 3.803 eV
Cr (atom 7 and its equivalents): n₀ = 4.6600, χ₀ = -0.3478 eV⁻¹, χ = -0.1494 eV⁻¹, U = 3.817 eV
Cr (atom 8 and its equivalents): n₀ = 4.6726, χ₀ = -0.3450 eV⁻¹, χ = -0.1489 eV⁻¹, U = 3.817 eV
Cr (atom 9 and its equivalents): n₀ = 4.6740, χ₀ = -0.3448 eV⁻¹, χ = -0.1493 eV⁻¹, U = 3.800 eV
Cr (atom 10 and its equivalents): n₀ = 4.6645, χ₀ = -0.3478 eV⁻¹, χ = -0.1499 eV⁻¹, U = 3.794 eV
Cr (atom 11 and its equivalents): n₀ = 4.6655, χ₀ = -0.3467 eV⁻¹, χ = -0.1497 eV⁻¹, U = 3.793 eV

U by element, polymorph S13. The U used comes from the state before the last search, as the mean over that element's sites, and the last column is how far it moves when recalculated in that search's lowest state
element  U used (eV)  from             change (eV)
Cr       3.82         linear response  -0.02

Occupation-matrix control in r²SCAN+U, polymorph S13, Cr with 3 electrons: 12 of 12 starts converged, and the lowest 10 end within 1 meV an ion of each other
above lowest (eV an ion)  gap (eV)  moments (μB)
0.0000                    1.04      Cr |m| 3.49 to 3.52 I |m| 0.01 to 0.20

Our DFT code, U-ramping in r²SCAN+U, polymorph S13 (some columns)
ramp step   1: up U = 0.0000 eV  F+E_penalty+E_count = -264845.37034789 eV  (n_scf = 27, accepted)
ramp step   2: up U = 0.2500 eV  F+E_penalty+E_count = -264844.53409345 eV  (n_scf = 12, accepted)
ramp step   3: up U = 0.5000 eV  F+E_penalty+E_count = -264843.70718571 eV  (n_scf = 12, accepted)
ramp step   4: up U = 1.0000 eV  F+E_penalty+E_count = -264842.08244291 eV  (n_scf = 13, accepted)
ramp step   5: up U = 1.5000 eV  F+E_penalty+E_count = -264840.49847211 eV  (n_scf = 13, accepted)
ramp step   6: up U = 2.2500 eV  F+E_penalty+E_count = -264838.20479094 eV  (n_scf = 14, accepted)
ramp step   7: up U = 3.0000 eV  F+E_penalty+E_count = -264836.01747026 eV  (n_scf = 14, accepted)
ramp step   8: up U = 3.7500 eV  F+E_penalty+E_count = -264833.94270883 eV  (n_scf = 14, accepted)
ramp step   9: up U = 3.8200 eV  F+E_penalty+E_count = -264833.75492227 eV  (n_scf = 10, accepted)

The routes to the ground state at that U, polymorph S13. Each is named for its start, which the run is free to leave. The fillings tried have the nominal charge's count of electrons, or one within an electron of it. Where none of them beat the state that the search began with, an element's lowest filling is that state's
route                          E (eV)         gap (eV)  moments (μB)
lowest of all                  -264833.75492  1.038     Cr +3.51,+3.52,+3.49,+3.49,+3.50,+3.50 I |m| 0.01 to 0.20
each element's lowest filling  -264833.75491  1.038     Cr +3.52,+3.52,+3.49,+3.49,+3.50,+3.50 I |m| 0.01 to 0.20
Our code's search              -264833.75492  1.038     Cr +3.52,+3.52,+3.50,+3.49,+3.50,+3.50 I |m| 0.01 to 0.20
U-ramping                      -264833.75492  1.038     Cr +3.51,+3.52,+3.49,+3.49,+3.50,+3.50 I |m| 0.01 to 0.20

The state that goes on, after relaxation of the cell and atoms in r²SCAN+U+D4, polymorph S13
state      atoms  volume (Å³ an atom)  space group  E (eV)         gap (eV)  moments (μB)
filling 1  40     35.699               P1           -264838.19841  0.88      Cr +3.60,+3.61,+3.58,+3.58,+3.59,+3.59 I |m| 0.01 to 0.22

The primitive cell to which the supercells and wavevectors below refer, and its spins, polymorph S13
a =  10.8475  -0.0186   0.0107  (Å; length 10.847)
b =   3.1764  11.6342  -0.0419  (Å; length 12.060)
c =   2.2541   3.6307  11.2978  (Å; length 12.079)
element  fractional position   moment (μB)
Cr       0.5078 0.4985 0.1678  +3.60
Cr       0.5086 0.4981 0.8267  +3.61
Cr       0.3024 0.2880 0.7672  +3.58
Cr       0.3021 0.2895 0.4332  +3.58
Cr       0.0946 0.0896 0.3684  +3.59
Cr       0.0931 0.0904 0.0369  +3.59

Collinear spin orders in r²SCAN+U, polymorph S13: the lowest 14 of 28, each against parallel spins in its own supercell (rows of the matrix on the primitive cell)
supercell    spins         above parallel (meV a primitive cell)  gap (eV)
110/020/001  uuuuuudddddd  -8.537                                 0.97
100/020/001  uuuuuudddddd  -6.955                                 0.92
100/010/001  uduuuu        79.684                                 0.94
100/010/001  uddddd        84.371                                 0.91
100/010/001  uudddd        88.969                                 0.99
100/010/001  uuuudd        90.693                                 0.96
100/010/001  uuduuu        118.715                                0.95
100/010/001  uuuddu        121.299                                0.98
100/010/001  uududd        123.238                                1.04
100/010/001  uuuddd        123.729                                1.02
100/010/001  udduuu        128.793                                0.99
100/010/001  uuduud        131.118                                0.99
100/010/001  udduud        132.146                                1.03
100/010/001  uddudd        133.089                                0.97

The order that is called the lowest from here on, polymorph S13
uuuuuudddddd in 110/020/001

Heisenberg fit, E = −Σ J s·s′ over pairs of unit spins within 7.75 Å, polymorph S13: 28 orders, rms energy 146.724 meV, rms miss of an order that is left out 4.657 meV
pair   distance (Å)  pairs a cell  J (meV)  error (meV)
Cr–Cr  4.00–4.01     1             16.556   0.730
Cr–Cr  4.03–4.04     3             17.227   0.354
Cr–Cr  4.06–4.06     1             16.752   0.691
Cr–Cr  4.09–4.09     1             17.222   0.661
Cr–Cr  4.12–4.12     1             18.953   0.674
Cr–Cr  6.96–6.97     4             1.960    0.306
Cr–Cr  6.99–7.00     2             1.483    0.653
Cr–Cr  7.03–7.03     1             1.418    0.793
Cr–Cr  7.05–7.06     2             1.807    0.492
Cr–Cr  7.08–7.08     1             1.244    0.659
Cr–Cr  7.21–7.22     4             0.001    0.257

Our DFT code, HSE06, polymorph S13, the lowest order, run in supercell 110/020/001
Crystal: 80 atoms, lattice volume = 2855.926 Å³
Magnetization: 0.0000 μB (634.0000 up, 634.0000 down)
Absolute magnetization: 49.5137 μB (∫|ρ↑−ρ↓|, with the PAW one-centre terms)
E sigma→0 (E₀):  -529002.472959 eV

Our DFT code, HSE06, polymorph S13, a rival (uuuuuu in 100/010/001), run in supercell 110/020/001
Crystal: 80 atoms, lattice volume = 2855.926 Å³
Magnetization: 36.0000 μB (652.0000 up, 616.0000 down)
Absolute magnetization: 49.5522 μB (∫|ρ↑−ρ↓|, with the PAW one-centre terms)
E sigma→0 (E₀):  -529002.470351 eV




The lowest order after its own relaxation in r²SCAN+U+D4, polymorph S13. A supercell has its own k-mesh, so this energy doesn't compare with the primitive cell's
state         atoms  volume (Å³ an atom)  space group  E (eV)         gap (eV)  moments (μB)
lowest order  80     35.627               P1           -529676.41276  0.973     Cr |m| 3.59 to 3.61 I |m| 0.01 to 0.22



Our DFT code, the lowest of the runs with spin–orbit coupling, polymorph S13. Fully relativistic potentials give this energy a zero of its own.
  R²SCAN+U gives a shell that isn't half full too little orbital moment, in an f shell by several times, so its orbital and total
  moments here are unreliable
Magnetization: |M| = 0.0000 μB,  M = (-0.0000, -0.0000, -0.0000) μB
E sigma→0 (E₀):  -528881.122943 eV
--- Hubbard shell moments (per corrected site; Tr N in electrons; μ in μ_B) ---
  shell 0 (Cr): Tr N=4.6361  μ_S=(+2.4805, +0.3608, +2.9319)  μ_L=(+0.0220, +0.0044, +0.0285)  μ=(+2.5025, +0.3653, +2.9604)
  shell 1 (Cr): Tr N=4.6347  μ_S=(+2.4903, +0.3640, +2.9416)  μ_L=(+0.0310, +0.0025, +0.0323)  μ=(+2.5213, +0.3664, +2.9739)
  shell 2 (Cr): Tr N=4.6451  μ_S=(+2.4747, +0.3601, +2.9244)  μ_L=(+0.0255, +0.0027, +0.0295)  μ=(+2.5002, +0.3628, +2.9539)
  shell 3 (Cr): Tr N=4.6466  μ_S=(+2.4713, +0.3596, +2.9201)  μ_L=(+0.0242, +0.0030, +0.0287)  μ=(+2.4955, +0.3626, +2.9488)
  shell 4 (Cr): Tr N=4.6398  μ_S=(+2.4776, +0.3614, +2.9266)  μ_L=(+0.0321, +0.0032, +0.0319)  μ=(+2.5096, +0.3647, +2.9585)
  (the other shells' lines are left out)



Our DFT code, high-frequency dielectric tensor by linear response in HSE06, polymorph S13, and the hybrid's share of exact exchange
  4.096    0.316   -0.022
  0.316    3.836    0.127
 -0.022    0.127    4.510
3 / trace = 3 / 12.442 = 0.241
Our DFT code warned that the k-mesh looks too coarse for this response.

On the structure relaxed in r2SCAN+EpsX+D4, polymorph S13 (80 atoms, P1, 34.862 Å³ an atom). The gaps are between the points of a coarse k-mesh, and so are upper limits
method and order                E (eV)         gap (eV)  net moment (μB)  moments (μB)
r2SCAN+EpsX+D4, lowest order    -529652.51618  2.926     0.0              Cr |m| 3.19 to 3.21 I |m| 0.00 to 0.11
r2SCAN+EpsX+D4, parallel spins  -529652.51355  2.883     36.0             Cr |m| 3.19 to 3.21 I |m| 0.00 to 0.11
HSE06+D4, lowest order          -529023.85907  2.119     0.0              Cr |m| 3.16 to 3.18 I |m| 0.00 to 0.10

The lowest order's own cell after that relaxation, and its moments over 0.3 μB, polymorph S13
a =  -2.2492  -3.5966 -11.2328  (Å; length 12.007)
b =   7.5719 -11.5803   0.0805  (Å; length 13.836)
c = -11.6122  -7.9592  11.2533  (Å; length 18.023)
element  fractional position   moment (μB)
Cr       0.8320 0.5041 0.9992  +3.21
Cr       0.1696 0.5046 0.9995  +3.21
Cr       0.4381 0.5065 0.2045  +3.19
Cr       0.7696 0.5061 0.2035  +3.19
Cr       0.0383 0.5040 0.4048  +3.19
Cr       0.3693 0.5019 0.4057  +3.19
Cr       0.3320 0.0041 0.4992  -3.21
Cr       0.6696 0.0046 0.4995  -3.21
Cr       0.9381 0.0065 0.7045  -3.19
Cr       0.2696 0.0061 0.7035  -3.19
Cr       0.5383 0.0040 0.9048  -3.19
Cr       0.8693 0.0019 0.9057  -3.19

Starting structure, polymorph S15, as r²SCAN+rVV10 relaxed it
atoms  volume (Å³ an atom)
40     34.124

Our DFT code, linear response in r²SCAN+U, polymorph S15, in a first state, with U in = Cr 4.0 eV, cell repeated 1×1×1
Crystal: 40 atoms, lattice volume = 1364.963 Å³
Cr (atom 6 and its equivalents): n₀ = 4.6619, χ₀ = -0.3417 eV⁻¹, χ = -0.1487 eV⁻¹, U = 3.797 eV
Cr (atom 7 and its equivalents): n₀ = 4.6602, χ₀ = -0.3417 eV⁻¹, χ = -0.1485 eV⁻¹, U = 3.806 eV
Cr (atom 9 and its equivalents): n₀ = 4.6691, χ₀ = -0.3393 eV⁻¹, χ = -0.1483 eV⁻¹, U = 3.796 eV

Our DFT code, linear response in r²SCAN+U, polymorph S15, in the lowest state of the search below, with U in = Cr 3.8 eV, cell repeated 1×1×1
Crystal: 40 atoms, lattice volume = 1364.963 Å³
Cr (atom 6 and its equivalents): n₀ = 4.6619, χ₀ = -0.3484 eV⁻¹, χ = -0.1504 eV⁻¹, U = 3.780 eV
Cr (atom 7 and its equivalents): n₀ = 4.6602, χ₀ = -0.3484 eV⁻¹, χ = -0.1502 eV⁻¹, U = 3.788 eV
Cr (atom 9 and its equivalents): n₀ = 4.6693, χ₀ = -0.3460 eV⁻¹, χ = -0.1500 eV⁻¹, U = 3.779 eV

U by element, polymorph S15. The U used comes from the state before the last search, as the mean over that element's sites, and the last column is how far it moves when recalculated in that search's lowest state
element  U used (eV)  from             change (eV)
Cr       3.8          linear response  -0.02

Occupation-matrix control in r²SCAN+U, polymorph S15, Cr with 3 electrons: 12 of 12 starts converged, and the lowest 10 end within 1 meV an ion of each other
above lowest (eV an ion)  gap (eV)  moments (μB)
0.0000                    1.02      Cr |m| 3.49 to 3.50 I |m| 0.01 to 0.19

Our DFT code, U-ramping in r²SCAN+U, polymorph S15 (some columns)
ramp step   1: up U = 0.0000 eV  F+E_penalty+E_count = -264845.47834480 eV  (n_scf = 27, accepted)
ramp step   2: up U = 0.2500 eV  F+E_penalty+E_count = -264844.64031761 eV  (n_scf = 12, accepted)
ramp step   3: up U = 0.5000 eV  F+E_penalty+E_count = -264843.81150821 eV  (n_scf = 12, accepted)
ramp step   4: up U = 1.0000 eV  F+E_penalty+E_count = -264842.18256118 eV  (n_scf = 13, accepted)
ramp step   5: up U = 1.5000 eV  F+E_penalty+E_count = -264840.59382748 eV  (n_scf = 13, accepted)
ramp step   6: up U = 2.2500 eV  F+E_penalty+E_count = -264838.29192524 eV  (n_scf = 14, accepted)
ramp step   7: up U = 3.0000 eV  F+E_penalty+E_count = -264836.09515178 eV  (n_scf = 14, accepted)
ramp step   8: up U = 3.7500 eV  F+E_penalty+E_count = -264834.00989807 eV  (n_scf = 14, accepted)
ramp step   9: up U = 3.8000 eV  F+E_penalty+E_count = -264833.87493246 eV  (n_scf = 9, accepted)

The routes to the ground state at that U, polymorph S15. Each is named for its start, which the run is free to leave. The fillings tried have the nominal charge's count of electrons, or one within an electron of it. Where none of them beat the state that the search began with, an element's lowest filling is that state's
route                          E (eV)         gap (eV)  moments (μB)
lowest of all                  -264833.87493  1.016     Cr +3.49,+3.50,+3.49,+3.49,+3.49,+3.50 I |m| 0.01 to 0.19
each element's lowest filling  -264833.87493  1.016     Cr +3.49,+3.50,+3.49,+3.49,+3.49,+3.50 I |m| 0.01 to 0.19
Our code's search              -264833.87493  1.016     Cr +3.49,+3.50,+3.49,+3.49,+3.49,+3.50 I |m| 0.01 to 0.19
U-ramping                      -264833.87493  1.016     Cr +3.49,+3.50,+3.49,+3.49,+3.49,+3.50 I |m| 0.01 to 0.19

The state that goes on, after relaxation of the cell and atoms in r²SCAN+U+D4, polymorph S15
state      atoms  volume (Å³ an atom)  space group  E (eV)         gap (eV)  moments (μB)
filling 1  40     35.805               Cm           -264838.24431  0.88      Cr +3.59,+3.60,+3.59,+3.58,+3.58,+3.60 I |m| 0.01 to 0.21

The primitive cell to which the supercells and wavevectors below refer, and its spins, polymorph S15
a =   2.4982   0.0007 -11.0288  (Å; length 11.308)
b =   0.0003 -12.0630   0.0009  (Å; length 12.063)
c = -10.7548   6.0318  -0.0469  (Å; length 12.331)
element  fractional position   moment (μB)
Cr       0.8028 0.2641 0.1967  +3.59
Cr       0.3945 0.1347 0.6092  +3.60
Cr       0.8029 0.9320 0.1966  +3.59
Cr       0.6024 0.8679 0.4034  +3.58
Cr       0.6024 0.5351 0.4035  +3.58
Cr       0.3945 0.4741 0.6093  +3.60

Collinear spin orders in r²SCAN+U, polymorph S15: the lowest 14 of 24, each against parallel spins in its own supercell (rows of the matrix on the primitive cell)
supercell    spins         above parallel (meV a primitive cell)  gap (eV)
100/010/002  uuuuuudddddd  -5.694                                 0.94
200/010/001  uuuuuudddddd  2.325                                  0.93
101/011/002  uudduudduudd  48.094                                 1.06
100/010/001  uuuuud        82.794                                 0.97
101/011/002  uduuuududddd  83.504                                 1.04
100/010/001  ududdd        97.574                                 0.97
100/010/001  uduuud        100.197                                0.99
101/011/002  udduddduuduu  122.693                                1.06
100/010/001  uddduu        124.969                                1.06
101/011/002  udddudduuudu  127.373                                1.04
100/010/001  uudduu        128.464                                1.01
100/010/001  uduudd        129.752                                1.05
100/010/001  udduuu        151.756                                1.01
101/011/002  uuudddddduuu  158.242                                1.05

The order that is called the lowest from here on, polymorph S15
uuuuuudddddd in 100/010/002

Heisenberg fit, E = −Σ J s·s′ over pairs of unit spins within 7.75 Å, polymorph S15: 24 orders, rms energy 148.526 meV, rms miss of an order that is left out 2.544 meV
pair   distance (Å)  pairs a cell  J (meV)  error (meV)
Cr–Cr  4.01–4.02     2             15.992   0.335
Cr–Cr  4.04–4.04     2             17.368   0.253
Cr–Cr  4.07–4.07     2             18.490   0.280
Cr–Cr  4.09–4.09     1             17.280   0.494
Cr–Cr  6.97–6.98     6             1.762    0.130
Cr–Cr  7.04–7.04     2             1.345    0.274
Cr–Cr  7.06–7.06     2             2.162    0.256
Cr–Cr  7.18–7.18     2             0.894    0.235
Cr–Cr  7.25–7.25     2             -0.083   0.274

Our DFT code, HSE06, polymorph S15, the lowest order, run in supercell 100/010/002
Crystal: 80 atoms, lattice volume = 2864.421 Å³
Magnetization: 0.0000 μB (634.0000 up, 634.0000 down)
Absolute magnetization: 49.5076 μB (∫|ρ↑−ρ↓|, with the PAW one-centre terms)
E sigma→0 (E₀):  -529002.660266 eV

Our DFT code, HSE06, polymorph S15, a rival (uuuuuu in 100/010/001), run in supercell 100/010/002
Crystal: 80 atoms, lattice volume = 2864.421 Å³
Magnetization: 36.0000 μB (652.0000 up, 616.0000 down)
Absolute magnetization: 49.5252 μB (∫|ρ↑−ρ↓|, with the PAW one-centre terms)
E sigma→0 (E₀):  -529002.656210 eV


Classical Monte Carlo on the fitted couplings, without anisotropy, polymorph S15. The order parameter m is the root of the spins' share in their strongest wavevector, and the other columns are the largest cell's. χ is from the net moment's mean square with nothing subtracted, so in a cell with a net moment it grows with the cell
T (K)  m, 384 spins  m, 1296 spins  m, 4800 spins  C (k_B a spin)  χ (μB/T a spin)  net moment / saturation  wavevector
6.92   0.847         0.877          0.882          0.84            3.73             0.040                    0 0 0.5
9.18   0.840         0.851          0.859          1.03            6                0.061                    0 0 0.5
11.3   0.821         0.785          0.843          0.87            3.71             0.051                    0 0 0.5
15.1   0.695         0.669          0.734          1.19            3.02             0.054                    0 0 0.5
20     0.681         0.647          0.550          1.13            3.74             0.070                    0 0 0.5
24.7   0.631         0.548          0.508          1.31            4.33             0.080                    0 0 0.4
32.8   0.530         0.450          0.430          1.01            3.2              0.082                    0 0 0.5
43.5   0.506         0.359          0.278          1.16            6.55             0.139                    0 0 0.4
53.8   0.424         0.287          0.186          1.29            2.22             0.087                    0 0 0.4

Peaks in that Monte Carlo, polymorph S15
spins  peak of m's variance (K)  maximum of smoothed C (K)  its height (k_B a spin)
384    34.72                     66.6                       1.32
1296   15.01                     35.2                       1.28
4800   22.36                     71.4                       1.22
peak of m's variance for 8 sets of couplings drawn from the fit's errors, each cooled through half as many temperatures, 384 spins (K): 39.19, 15.75, 29.67, 22.38, 16.84, 50.04, 39.06, 25.63
their standard deviation (K): 12.08
m at the lowest temperature (2 K), from the smallest cell to the largest: 0.971, 0.966, 0.951
the largest cell's strongest wavevector at the 27 temperatures below the peak: 0 0 0.5 at 25; 0 0 0.4 at 2
its highest m there: 0.951

The lowest order after its own relaxation in r²SCAN+U+D4, polymorph S15. A supercell has its own k-mesh, so this energy doesn't compare with the primitive cell's
state         atoms  volume (Å³ an atom)  space group  E (eV)         gap (eV)  moments (μB)
lowest order  80     35.805               Cm           -529676.50118  0.941     Cr |m| 3.58 to 3.60 I |m| 0.00 to 0.21


Our DFT code, the lowest of the runs with spin–orbit coupling, polymorph S15. Fully relativistic potentials give this energy a zero of its own.
  R²SCAN+U gives a shell that isn't half full too little orbital moment, in an f shell by several times, so its orbital and total
  moments here are unreliable
Magnetization: |M| = 0.0000 μB,  M = (-0.0000, +0.0000, -0.0000) μB
E sigma→0 (E₀):  -528880.940563 eV
--- Hubbard shell moments (per corrected site; Tr N in electrons; μ in μ_B) ---
  shell 0 (Cr): Tr N=4.6430  μ_S=(+0.0013, +3.8473, -0.0002)  μ_L=(+0.0055, +0.0404, +0.0008)  μ=(+0.0068, +3.8878, +0.0007)
  shell 1 (Cr): Tr N=4.6419  μ_S=(+0.0002, +3.8632, -0.0008)  μ_L=(+0.0049, +0.0407, +0.0022)  μ=(+0.0051, +3.9039, +0.0014)
  shell 2 (Cr): Tr N=4.6430  μ_S=(-0.0013, +3.8472, +0.0002)  μ_L=(-0.0055, +0.0404, -0.0008)  μ=(-0.0068, +3.8877, -0.0007)
  shell 3 (Cr): Tr N=4.6503  μ_S=(-0.0002, +3.8445, +0.0000)  μ_L=(+0.0003, +0.0389, +0.0003)  μ=(+0.0001, +3.8834, +0.0003)
  shell 4 (Cr): Tr N=4.6503  μ_S=(+0.0002, +3.8444, -0.0000)  μ_L=(-0.0003, +0.0389, -0.0003)  μ=(-0.0001, +3.8833, -0.0003)
  (the other shells' lines are left out)



Our DFT code, high-frequency dielectric response in HSE06, polymorph S15
The run gave no tensor, so it sets no share of exact exchange, and the final method is HSE06+D4.

On the structure relaxed in HSE06+D4, polymorph S15 (80 atoms, Cm, 33.698 Å³ an atom). The gaps are between the points of a coarse k-mesh, and so are upper limits
method and order          E (eV)         gap (eV)  net moment (μB)  moments (μB)
HSE06+D4, lowest order    -529024.17836  2.129     0.0              Cr |m| 3.14 to 3.15
HSE06+D4, parallel spins  -529024.174    2.072     36.0             Cr |m| 3.14 to 3.15

The lowest order's own cell after that relaxation, and its moments over 0.3 μB, polymorph S15
a =   2.5248   0.0000 -10.7774  (Å; length 11.069)
b =   0.0000 -11.9396  -0.0000  (Å; length 11.940)
c = -20.9700   0.0000   0.0832  (Å; length 20.970)
element  fractional position   moment (μB)
Cr       0.7989 0.1650 0.0998  +3.14
Cr       0.3989 0.8324 0.3032  +3.15
Cr       0.7989 0.8345 0.0998  +3.14
Cr       0.6014 0.6650 0.2016  +3.14
Cr       0.6014 0.3345 0.2016  +3.14
Cr       0.3989 0.1671 0.3032  +3.15
Cr       0.7989 0.6650 0.5998  -3.14
Cr       0.3989 0.3324 0.8032  -3.15
Cr       0.7989 0.3345 0.5998  -3.14
Cr       0.6014 0.1650 0.7016  -3.14
Cr       0.6014 0.8345 0.7016  -3.14
Cr       0.3989 0.6671 0.8032  -3.15

Starting structure, polymorph S2, as r²SCAN+rVV10 relaxed it
atoms  volume (Å³ an atom)
40     34.564

Our DFT code, linear response in r²SCAN+U, polymorph S2, in a first state, with U in = Cr 4.0 eV, cell repeated 1×1×1
Crystal: 40 atoms, lattice volume = 1382.554 Å³
Cr (atom 6 and its equivalents): n₀ = 4.6610, χ₀ = -0.3426 eV⁻¹, χ = -0.1489 eV⁻¹, U = 3.796 eV
Cr (atom 7 and its equivalents): n₀ = 4.6572, χ₀ = -0.3416 eV⁻¹, χ = -0.1489 eV⁻¹, U = 3.790 eV
Cr (atom 8 and its equivalents): n₀ = 4.6694, χ₀ = -0.3394 eV⁻¹, χ = -0.1481 eV⁻¹, U = 3.803 eV

Our DFT code, linear response in r²SCAN+U, polymorph S2, in the lowest state of the search below, with U in = Cr 3.8 eV, cell repeated 1×1×1
Crystal: 40 atoms, lattice volume = 1382.554 Å³
Cr (atom 6 and its equivalents): n₀ = 4.6609, χ₀ = -0.3493 eV⁻¹, χ = -0.1506 eV⁻¹, U = 3.776 eV
Cr (atom 7 and its equivalents): n₀ = 4.6572, χ₀ = -0.3483 eV⁻¹, χ = -0.1506 eV⁻¹, U = 3.770 eV
Cr (atom 8 and its equivalents): n₀ = 4.6695, χ₀ = -0.3461 eV⁻¹, χ = -0.1499 eV⁻¹, U = 3.783 eV

U by element, polymorph S2. The U used comes from the state before the last search, as the mean over that element's sites, and the last column is how far it moves when recalculated in that search's lowest state
element  U used (eV)  from             change (eV)
Cr       3.8          linear response  -0.02

Occupation-matrix control in r²SCAN+U, polymorph S2, Cr with 3 electrons: 12 of 12 starts converged, and the lowest 10 end within 1 meV an ion of each other
above lowest (eV an ion)  gap (eV)  moments (μB)
0.0000                    0.94      Cr |m| 3.49 to 3.50 I |m| 0.02 to 0.19

Our DFT code, U-ramping in r²SCAN+U, polymorph S2 (some columns)
ramp step   1: up U = 0.0000 eV  F+E_penalty+E_count = -264845.63595024 eV  (n_scf = 23, accepted)
ramp step   2: up U = 0.2500 eV  F+E_penalty+E_count = -264844.79802958 eV  (n_scf = 12, accepted)
ramp step   3: up U = 0.5000 eV  F+E_penalty+E_count = -264843.96935528 eV  (n_scf = 12, accepted)
ramp step   4: up U = 1.0000 eV  F+E_penalty+E_count = -264842.34078372 eV  (n_scf = 13, accepted)
ramp step   5: up U = 1.5000 eV  F+E_penalty+E_count = -264840.75259402 eV  (n_scf = 13, accepted)
ramp step   6: up U = 2.2500 eV  F+E_penalty+E_count = -264838.45187032 eV  (n_scf = 14, accepted)
ramp step   7: up U = 3.0000 eV  F+E_penalty+E_count = -264836.25671513 eV  (n_scf = 14, accepted)
ramp step   8: up U = 3.7500 eV  F+E_penalty+E_count = -264834.17345126 eV  (n_scf = 14, accepted)
ramp step   9: up U = 3.8000 eV  F+E_penalty+E_count = -264834.03862868 eV  (n_scf = 9, accepted)

The routes to the ground state at that U, polymorph S2. Each is named for its start, which the run is free to leave. The fillings tried have the nominal charge's count of electrons, or one within an electron of it. Where none of them beat the state that the search began with, an element's lowest filling is that state's
route                          E (eV)         gap (eV)  moments (μB)
lowest of all                  -264834.03863  0.937     Cr +3.49,+3.50,+3.49,+3.49,+3.50,+3.49 I |m| 0.02 to 0.19
each element's lowest filling  -264834.03862  0.936     Cr +3.49,+3.50,+3.49,+3.49,+3.50,+3.49 I |m| 0.02 to 0.19
Our code's search              -264834.03863  0.937     Cr +3.49,+3.50,+3.49,+3.49,+3.50,+3.49 I |m| 0.02 to 0.19
U-ramping                      -264834.03863  0.937     Cr +3.49,+3.50,+3.49,+3.49,+3.50,+3.49 I |m| 0.02 to 0.19

The state that goes on, after relaxation of the cell and atoms in r²SCAN+U+D4, polymorph S2
state      atoms  volume (Å³ an atom)  space group  E (eV)         gap (eV)  moments (μB)
filling 1  40     35.788               P-1          -264838.37479  0.783     Cr +3.59,+3.60,+3.58,+3.58,+3.60,+3.59 I |m| 0.02 to 0.21

The primitive cell to which the supercells and wavevectors below refer, and its spins, polymorph S2
a =  10.6954  -0.0034  -0.0345  (Å; length 10.695)
b =   4.2804  11.1112   0.0061  (Å; length 11.907)
c =   3.1506   1.0797  12.0362  (Å; length 12.488)
element  fractional position   moment (μB)
Cr       0.2913 0.4356 0.2956  +3.59
Cr       0.3016 0.7746 0.2896  +3.60
Cr       0.5055 0.8318 0.4971  +3.58
Cr       0.4949 0.1687 0.5026  +3.58
Cr       0.6987 0.2259 0.7102  +3.60
Cr       0.7089 0.5650 0.7042  +3.59

Collinear spin orders in r²SCAN+U, polymorph S2: the lowest 14 of 33, each against parallel spins in its own supercell (rows of the matrix on the primitive cell)
supercell    spins         above parallel (meV a primitive cell)  gap (eV)
100/010/002  uuuuuudddddd  -1.799                                 0.86
200/010/001  uuuuuudddddd  9.016                                  0.87
100/011/002  uuuuuudddddd  50.545                                 0.99
101/011/002  uuuuuudddddd  54.828                                 1.01
100/011/002  udduudduuddu  71.936                                 0.99
101/011/002  udduudduuddu  76.514                                 1.02
100/011/002  uuuduudddudd  87.056                                 1.01
100/011/002  uududddduduu  101.831                                1.00
100/010/001  uuuduu        118.335                                0.84
200/010/001  uududddduduu  124.466                                1.02
200/010/001  udduudduuddu  126.171                                0.99
100/010/001  udduud        130.782                                0.97
100/010/001  uuuddd        131.266                                1.01
100/010/001  uududd        133.356                                1.02

The order that is called the lowest from here on, polymorph S2
uuuuuudddddd in 100/010/002
By total energy a primitive cell, a run in another supercell lies below it, because the two supercells' parallel starts differ by more than its lead over that run. That can come from their k-meshes, or from a parallel start trapped in a higher state, which would flatter its supercell's orders, so this order may not be the lowest.

Heisenberg fit, E = −Σ J s·s′ over pairs of unit spins within 8.5 Å, polymorph S2: 33 orders, rms energy 156.151 meV, rms miss of an order that is left out 6.364 meV
pair   distance (Å)  pairs a cell  J (meV)         error (meV)
Cr–Cr  3.98–3.98     1             16.708          1.079
Cr–Cr  4.05–4.07     6             16.973          0.279
Cr–Cr  6.87–6.88     3             1.677           0.448
Cr–Cr  6.93–6.93     2             2.478           0.534
Cr–Cr  6.97–6.99     4             1.522           0.344
Cr–Cr  7.14–7.14     2             1.359           0.527
Cr–Cr  7.83–7.84     5             -0.052          0.277
Cr–Cr  7.93–7.93     1             not determined
Cr–Cr  7.99–7.99     2             not determined
Cr–Cr  8.02–8.02     2             not determined
Cr–Cr  8.07–8.07     2             not determined
Cr–Cr  8.12–8.12     1             not determined
Cr–Cr  8.20–8.21     3             not determined
Cr–Cr  8.23–8.23     1             not determined
